# Thermal expansion and heat capacity: Al3Co2Cu9B2P2Cl36, polymorph S166

The nominal charges in Al3Co2Cu9B2P2Cl36 are Al +3, Co +3, Cu +1, B +3, P +3 and Cl -1.

Thermal expansion and heat capacity of polymorph S166, from harmonic phonons in the learned potential
| At 300 K | Value | Error bar | The bar covers |
| --- | --- | --- | --- |
| Volume expansion, first order (10⁻⁶/K) | 179.1 | ±152.3 | supercell, mesh and strain; the two theories |
| Grüneisen parameter, αBV/Cv | 1.24 | ±1.05 | supercell, mesh and strain; the two theories |
| Cp (J/(K mol of atoms)) | 23.98 | ±3.09 | supercell, mesh and strain; the expansion's bar |
| Vibrational entropy (J/(K mol of atoms)) | 36.33 | ±0.01 | supercell, mesh and strain |
| Static bulk modulus (GPa) | 10.4 | ±0.1 | supercell, mesh and strain |
| Cp (J/(g K)) | 0.608 | ±0.078 | supercell, mesh and strain; the expansion's bar |
| Debye temperature of the hot limit, from the mean square frequency (K) | 510 | not calculated | nothing |

Linear expansion of S166 at 300 K, to first order (10⁻⁶/K)
| Run | Along a | Along b | Along c | Least principal value | Middle | Greatest |
| --- | --- | --- | --- | --- | --- | --- |
| Main | 38.2 | 90.9 | 48.3 | 14.2 | 60.8 | 104.1 |
| Repeated with other settings | 57.7 | 54.0 | 101.6 | −18.4 | 57.5 | 127.3 |

Against temperature
| T (K) | Volume expansion, first order (10⁻⁶/K) | Volume expansion, quasi-harmonic over volume (10⁻⁶/K) | Cp, first order (J/(g K)) | Bulk modulus, quasi-harmonic over volume (GPa) |
| --- | --- | --- | --- | --- |
| 100 | 160.4 | 94.2 | 0.388 | 10.7 |
| 200 | 175.3 | none | 0.537 | none |
| 300 | 179.1 | none | 0.608 | none |

Sources of the error bar on the first-order volume expansion of S166, added in quadrature
| Source | Arithmetic | Change (10⁻⁶/K) |
| --- | --- | --- |
| supercell, mesh and strain | 166.35 − 179.10 | −12.75 |
| the two theories | (94.84 − 170.71) × 300/150 | −151.74 |

Limits and warnings
No bar covers anharmonicity beyond the quasi-harmonic level or the functional's error.
The two runs' linear values differ by over half of their range, so the anisotropy isn't resolved.
Even at 100 K the two routes give 160.4 and 94.2 × 10⁻⁶/K for S166, so their difference may be partly numerical.
With the force constants interpolated between the supercell's own wave vectors, S166 has imaginary modes down to 0.16i THz, which are left out of any sum that meets them. At q = (−1/15, 1/15, −4/15) in the conventional cell's reciprocal axes, interpolation gives 0.16i THz, and a supercell that holds that wave vector gives 0.29 THz. So that mode is an artefact of the interpolation.
The potential has no spins, so magnetic order, its heat capacity and its coupling to the lattice are left out.
In S166 43% of the rms force at 300 K isn't harmonic, so its values at that temperature and above are rough.
No separate long-range electric term is added to the phonons, so the splitting of longitudinal from transverse optical modes is missing at Γ and rough near it.
Values above room temperature assume that the phase survives.

Wall time and hardware
The relaxation and the phonons at rest, under strain and at each volume, with their tests, in the learned potential, for S166 (54 atoms in the cell): 39 s on one H100 and 20 CPU cores, both shared with up to five other calculations.


